# Powder patterns and thermal motion: V2Fe5Te2S8, polymorph S604

DFT here is VASP in r²SCAN+rVV10.

The nominal charges in V2Fe5Te2S8 are V +5, Fe +2, Te -2 and S -2.

Conventional cell of polymorph S604 at 300 K, from DFT's static cell and the learned potential's expansion by zero-point and thermal motion together
| Space group | a (Å) | b | c | α (°) | β | γ |
| --- | --- | --- | --- | --- | --- | --- |
| P1 | 3.501 | 6.121 | 28.759 | 94.1 | 90.1 | 90.0 |

Its highest X-ray peaks from 2θ = 3.1° to 70°, simulated for a wavelength of 1.5406 Å and lines 0.12° wide, each given by the reflection that adds the most at its top, and how far the learned potential's own cell would shift that
| h k l | d (Å) | 2θ (°) | Peak's height (highest = 100) | Shift in 2θ (°) |
| --- | --- | --- | --- | --- |
| 1 0 −1 | 3.476 | 25.61 | 77 | 0.01 |
| 0 0 9 | 3.187 | 27.97 | 93 | 0.00 |
| 0 2 −1 | 3.059 | 29.17 | 100 | 0.00 |
| 0 0 11 | 2.608 | 34.36 | 79 | 0.00 |
| 1 3 −1 | 1.763 | 51.83 | 92 | 0.00 |
| 2 0 0 | 1.750 | 52.22 | 86 | 0.00 |

Mean square displacements in S604 at 300 K, in the learned potential (Å²)
| S | V | Fe | Te |
| --- | --- | --- | --- |
| 0.0085 | 0.0124 | 0.0116 | 0.0420 |

Limits and warnings
Texture, absorption, anomalous scattering and diffuse scattering are left out.
The neutron pattern is the nuclei's alone, with no magnetic lines.
With the force constants interpolated between the supercell's own wave vectors, S604 has imaginary modes down to 2.02i THz, which are left out of any sum that meets them. At q = (1/5, −4/15, −4/15) in the conventional cell's reciprocal axes, interpolation gives 2.02i THz, and a supercell that holds that wave vector gives 2.01i THz. So the structure may distort when cold, and values that hang on the lowest modes are unsure.
In S604 47% of the rms force at 600 K isn't harmonic, so its values at that temperature and above are rough.
No separate long-range electric term is added to the phonons, so the splitting of longitudinal from transverse optical modes is missing at Γ and rough near it.
Fluorescence from Fe would raise the background at this wavelength (copper Kα₁).


The cell of S604 is still the learned potential's, as DFT didn't relax it, so the peaks' shifts between the two cells are no test
  of either.

Relaxed in the learned potential, S604 has the same structure as S693 and S651, with no atom over 0.01 Å from its counterpart. So
  the thermal motion and expansion here are that one structure's, and can't tell those polymorphs apart.